# Local structure and the atoms' vibrations: Na4MnSiPt2Pb4CSeF36, polymorph S362

The nominal charges in Na4MnSiPt2Pb4CSeF36 are Na +1, Mn +4, Si +4, Pt +4, Pb +2, C +4, Se +4 and F -1.

Local structure and the atoms' vibrations of polymorph S362: near contacts, from the learned potential's harmonic phonons
| Pair | Contacts in the primitive cell | Mean length (Å) | Static variance (Å²) | Thermal σ² at 20 K (Å²) | At 300 K | Range of lengths (Å) | Range of σ² at 300 K |
| --- | --- | --- | --- | --- | --- | --- | --- |
| C–F | 4 | 1.317 | 0.0001 | 0.0019 | 0.0020 | 1.302 to 1.335 | 0.0019 to 0.0021 |
| Na–F | 24 | 2.348 | 0.0117 | 0.0087 | 0.0336 | 2.206 to 2.545 | 0.0109 to 0.1927 |
| Si–F | 6 | 1.687 | 0.0001 | 0.0023 | 0.0026 | 1.677 to 1.711 | 0.0024 to 0.0029 |
| Mn–F | 6 | 1.808 | 0.0005 | 0.0021 | 0.0025 | 1.774 to 1.847 | 0.0022 to 0.0029 |
| Se–F | 5 | 1.821 | 0.0069 | 0.0023 | 0.0038 | 1.705 to 1.945 | 0.0018 to 0.0063 |
| Pt–F | 12 | 1.929 | 0.0001 | 0.0017 | 0.0019 | 1.912 to 1.949 | 0.0018 to 0.0021 |
| Pb–F | 29 | 2.549 | 0.0246 | 0.0050 | 0.0193 | 2.229 to 2.834 | 0.0053 to 0.0628 |

The atoms' vibrations in S362, where β is the reduced partition function ratio for a nominal isotope one unit heavier than the element's mean mass
| Element | Kinetic energy at 300 K (meV) | Mean force constant (N/m) | 1000 ln β per mass unit at 300 K | At 600 K |
| --- | --- | --- | --- | --- |
| C | 104.59 | 941 | 195.67 | 64.06 |
| F | 48.67 | 169 | 19.14 | 5.22 |
| Na | 41.33 | 48 | 4.12 | 1.05 |
| Si | 63.75 | 660 | 33.22 | 9.38 |
| Mn | 52.67 | 685 | 9.60 | 2.63 |
| Se | 46.92 | 565 | 3.94 | 1.06 |
| Pt | 44.25 | 938 | 1.08 | 0.29 |
| Pb | 39.42 | 108 | 0.12 | 0.03 |

Limits and warnings
The motion is harmonic, so the peaks are symmetric. These values have no error bar of their own.
For these phonons DFT's structure of S362 was relaxed afresh in the learned potential, which changed it by 2.9% in volume and up to 0.42 Å in an atom's place. The phonons are those of the result, which can differ from the search's structure too.
With the force constants interpolated between the supercell's own wave vectors, S362 has imaginary modes down to 0.24i THz, which are left out of any sum that meets them. At q = (−1/17, −4/17, −1/17) in the conventional cell's reciprocal axes, interpolation gives 0.24i THz, and a supercell that holds that wave vector gives 0.26 THz. So that mode is an artefact of the interpolation.
The potential has no spins, so magnetic order, its heat capacity and its coupling to the lattice are left out.
In S362 75% of the rms force at 300 K isn't harmonic, so its values at that temperature and above are rough.
For F in S362 41% of the rms force isn't harmonic at 100 K, so that element's motion is rough from there.
No separate long-range electric term is added to the phonons, so the splitting of longitudinal from transverse optical modes is missing at Γ and rough near it.
The Na–F shell has no clear end, as the next distance after 2.545 Å is 2.937 Å.

Wall time and hardware
The phonons, the pair distributions and the neutron spectra together, in the learned potential, for S362 (50 atoms in the cell): 88 s on one H100 and 20 CPU cores, both shared with up to five other calculations.
